# A search for the first reaction for F1-1: Sr2SnB12O21

Its self-consistent runs, the preliminary ones and those for corrections included. Energies and band edges depend on the cutoff and k-points, and different programs and functionals share no zero
| Program | Functional | Cutoff (eV) | Cell | Å³/atom | k-points | Energy (eV) | Pressure (GPa) | Largest force (eV/Å) |
| --- | --- | --- | --- | --- | --- | --- | --- | --- |
| VASP | r2scan+rvv10 (spin) | 500 | Sn2B8O14 | 8.520 | 12 | −245.70216 |  | 0.1431 |
| VASP | r2scan+rvv10 | 600 | Sn2B8O14 | 8.464 | 8 | −245.71317 | −0.072 | 0.0185 |
| VASP | r2scan+rvv10 | 600 | Sn2B8O14 | 8.464 | 27 | −245.71226 | −0.070 | 0.0182 |
| VASP | r2scan+rvv10 (spin) | 500 | Sr2B8O14 | 8.378 | 12 | −247.12057 |  | 0.0966 |
| VASP | r2scan+rvv10 | 600 | Sr2B8O14 | 8.302 | 8 | −247.12100 | −0.023 | 0.0155 |
| VASP | r2scan+rvv10 | 600 | Sr2B8O14 | 8.302 | 27 | −247.12127 | −0.022 | 0.0155 |
| VASP | r2scan+rvv10 | 600 | C1O2 | 650.000 | 1 | −25.19194 | −0.000 | 0.0065 |
| VASP | r2scan+rvv10 | 600 | C1O2 | 650.000 | 1 | −25.19194 | −0.000 | 0.0066 |
| VASP | r2scan+rvv10 (spin) | 500 | C4O8 | 17.268 | 4 | −101.83379 |  | 0.3835 |
| VASP | r2scan+rvv10 | 600 | C4O8 | 13.412 | 4 | −102.13508 | −0.073 | 0.0234 |
| VASP | r2scan+rvv10 | 600 | C4O8 | 13.446 | 4 | −102.13466 | −0.009 | 0.0005 |
| VASP | r2scan+rvv10 | 600 | C4O8 | 13.446 | 15 | −102.13500 | −0.185 | 0.0004 |
| VASP | r2scan+rvv10 (spin) | 500 | C4O8 | 14.733 | 6 | −102.00402 |  | 0.3249 |
| VASP | r2scan+rvv10 | 600 | C4O8 | 13.441 | 4 | −102.13432 | −0.039 | 0.0099 |
| VASP | r2scan+rvv10 | 600 | C4O8 | 13.441 | 15 | −102.13514 | −0.208 | 0.0097 |
| VASP | r2scan+rvv10 (spin) | 500 | C2O4 | 14.759 | 18 | −50.96311 |  | 0.3321 |
| VASP | r2scan+rvv10 | 600 | C2O4 | 13.429 | 15 | −51.01568 | −0.078 | 0.0307 |
| VASP | r2scan+rvv10 | 600 | C2O4 | 13.429 | 60 | −51.01582 | −0.232 | 0.0301 |
| VASP | r2scan+rvv10 (spin) | 500 | B6O9 | 9.215 | 12 | −134.32141 |  | 0.0608 |
| VASP | r2scan+rvv10 | 600 | B6O9 | 8.861 | 7 | −134.36670 | −0.094 | 0.0182 |
| VASP | r2scan+rvv10 | 600 | B6O9 | 8.861 | 28 | −134.36687 | −0.128 | 0.0183 |
| VASP | r2scan+rvv10 (spin) | 500 | Sn2O4 | 12.091 | 15 | −83.33456 |  | 0.0493 |
| VASP | r2scan+rvv10 | 600 | Sn2O4 | 12.034 | 12 | −83.33603 | −0.226 | 0.0032 |
| VASP | r2scan+rvv10 | 600 | Sn2O4 | 12.034 | 42 | −83.34061 | −0.148 | 0.0051 |
| VASP | r2scan+rvv10 (spin) | 500 | Sr4C4O12 | 12.900 | 10 | −236.97039 |  | 0.2003 |
| VASP | r2scan+rvv10 | 600 | Sr4C4O12 | 12.672 | 8 | −237.03718 | 0.018 | 0.0065 |
| VASP | r2scan+rvv10 | 600 | Sr4C4O12 | 12.672 | 24 | −237.03838 | −0.060 | 0.0082 |
